# Excerpts of the DFT runs: AlCrGaAgBr8O

Calculated with VASP (r²SCAN+rVV10).

The nominal charges in AlCrGaAgBr8O are Al +3, Cr +3, Ga +3, Ag +1, Br -1 and O -2.

VASP, the last line of OSZICAR for every state that had DFT:
polymorph F1, state F1-1, 26 atoms: 1 F= -.35646478E+03 E0= -.35646478E+03  d E =-.333173E-23  mag=     6.0001
    E0 / atoms = -356.46478 / 26 = -13.71018 eV
polymorph F1, state F1-3, 52 atoms: 1 F= -.71292022E+03 E0= -.71292022E+03  d E =-.112890E-30  mag=    12.0000
    E0 / atoms = -712.92022 / 52 = -13.71000 eV
polymorph F2, state F2-1, 26 atoms: 1 F= -.35645908E+03 E0= -.35645908E+03  d E =-.208615E-57  mag=     6.0000
    E0 / atoms = -356.45908 / 26 = -13.70996 eV
polymorph F1, state F1-7, 52 atoms: 1 F= -.71291193E+03 E0= -.71291193E+03  d E =-.183692E-24  mag=    11.9996
    E0 / atoms = -712.91193 / 52 = -13.70984 eV
polymorph F2, state F2-3, 52 atoms: 1 F= -.71290940E+03 E0= -.71290940E+03  d E =-.283526E-46  mag=    12.0000
    E0 / atoms = -712.90940 / 52 = -13.70980 eV
polymorph F1, state F1-20, 52 atoms: 1 F= -.71289670E+03 E0= -.71289670E+03  d E =-.953588E-19  mag=    11.9999
    E0 / atoms = -712.89670 / 52 = -13.70955 eV
polymorph F3, state F3-1, 26 atoms: 1 F= -.35644820E+03 E0= -.35644820E+03  d E =-.174145E-24  mag=     6.0000
    E0 / atoms = -356.44820 / 26 = -13.70955 eV
polymorph F2, state F2-15, 52 atoms: 1 F= -.71289420E+03 E0= -.71289420E+03  d E =-.681617E-50  mag=    12.0000
    E0 / atoms = -712.89420 / 52 = -13.70950 eV
polymorph F2, state F2-20, 52 atoms: 1 F= -.71288549E+03 E0= -.71288549E+03  d E =-.116133E-65  mag=    12.0000
    E0 / atoms = -712.88549 / 52 = -13.70934 eV
polymorph F3, state F3-4, 52 atoms: 1 F= -.71287866E+03 E0= -.71287866E+03  d E =-.474943E-27  mag=    12.0000
    E0 / atoms = -712.87866 / 52 = -13.70920 eV
polymorph F3, state F3-6, 52 atoms: 1 F= -.71286036E+03 E0= -.71286036E+03  d E =-.327710E-16  mag=    12.0000
    E0 / atoms = -712.86036 / 52 = -13.70885 eV
polymorph F3, state F3-21, 52 atoms: 1 F= -.71283504E+03 E0= -.71283504E+03  d E =-.209338E-12  mag=    12.0000
    E0 / atoms = -712.83504 / 52 = -13.70837 eV
polymorph S87, state S87, 26 atoms: 1 F= -.35641505E+03 E0= -.35641505E+03  d E =-.715724E-78  mag=     6.0000
    E0 / atoms = -356.41505 / 26 = -13.70827 eV
polymorph S89, state S89, 52 atoms: 1 F= -.71276359E+03 E0= -.71276359E+03  d E =-.260549E-58  mag=    11.9998
    E0 / atoms = -712.76359 / 52 = -13.70699 eV
polymorph S98, state S94, 52 atoms: 1 F= -.71266130E+03 E0= -.71266130E+03  d E =-.328474E-77  mag=    12.0000
    E0 / atoms = -712.66130 / 52 = -13.70502 eV
polymorph S96, state S96, 52 atoms: 1 F= -.71264974E+03 E0= -.71264974E+03  d E =-.363144E-54  mag=    12.0002
    E0 / atoms = -712.64974 / 52 = -13.70480 eV
polymorph S102, state S102, 26 atoms: 1 F= -.35630474E+03 E0= -.35630474E+03  d E =-.809243E-21  mag=     6.0001
    E0 / atoms = -356.30474 / 26 = -13.70403 eV
polymorph S98, state S98, 52 atoms: 1 F= -.71260726E+03 E0= -.71260726E+03  d E =-.890306E-13  mag=    12.0002
    E0 / atoms = -712.60726 / 52 = -13.70399 eV
polymorph S197, state S197, 26 atoms: 1 F= -.35623871E+03 E0= -.35623871E+03  d E =-.855549E-65  mag=     5.9999
    E0 / atoms = -356.23871 / 26 = -13.70149 eV
polymorph S201, state S201, 26 atoms: 1 F= -.35614996E+03 E0= -.35614996E+03  d E =-.388864E-21  mag=     6.0000
    E0 / atoms = -356.14996 / 26 = -13.69808 eV
polymorph S330, state S330, 26 atoms: 1 F= -.35596541E+03 E0= -.35596541E+03  d E =-.356971E-23  mag=     6.0000
    E0 / atoms = -355.96541 / 26 = -13.69098 eV
polymorph F1, state F1-SQS, 52 atoms: 1 F= -.70893461E+03 E0= -.70893461E+03  d E =-.835105E-75  mag=    12.0001
    E0 / atoms = -708.93461 / 52 = -13.63336 eV
The same for the competing phases that are in no reaction up to 1200 K:
AgBr (a lone molecule), 2 atoms: 1 F= -.30247182E+02 E0= -.30247182E+02  d E =-.529427E-11
    E0 / atoms = -30.24718 / 2 = -15.12359 eV

VASP's OSZICAR for state F1-7:
       N       E                     dE             d eps       ncg     rms          rms(c)
DAV:   1     0.591710435678E+04    0.59171E+04   -0.20770E+05  9808   0.170E+03
DAV:   2     0.360255334725E+03   -0.55568E+04   -0.52679E+04 10477   0.611E+02
DAV:   3    -0.649670944840E+03   -0.10099E+04   -0.96407E+03 16664   0.361E+02
DAV:   4    -0.827707478034E+03   -0.17804E+03   -0.17201E+03 17856   0.224E+02
DAV:   5    -0.857567773499E+03   -0.29860E+02   -0.28849E+02 17856   0.100E+02
DAV:   6    -0.864736570963E+03   -0.71688E+01   -0.69093E+01 17856   0.442E+01    0.508E+01
DAV:   7    -0.710865620171E+03    0.15387E+03   -0.17653E+02 16232   0.825E+01    0.226E+01
DAV:   8    -0.712186231121E+03   -0.13206E+01   -0.31833E+01 17592   0.301E+01    0.180E+01
DAV:   9    -0.712458952555E+03   -0.27272E+00   -0.93312E+00 17792   0.177E+01    0.115E+01
DAV:  10    -0.712671659944E+03   -0.21271E+00   -0.33585E+00 17264   0.922E+00    0.603E+00
DAV:  11    -0.712879737459E+03   -0.20808E+00   -0.12603E+00 16928   0.723E+00    0.192E+00
DAV:  12    -0.712915931476E+03   -0.36194E-01   -0.26008E-01 17376   0.333E+00    0.160E+00
DAV:  13    -0.712916612060E+03   -0.68058E-03   -0.50374E-02 17728   0.117E+00    0.174E+00
DAV:  14    -0.712918358879E+03   -0.17468E-02   -0.14790E-02 17784   0.634E-01    0.210E+00
DAV:  15    -0.712911919031E+03    0.64398E-02   -0.39865E-02 16040   0.124E+00    0.129E+00
DAV:  16    -0.712913422953E+03   -0.15039E-02   -0.22744E-02 17696   0.614E-01    0.112E+00
DAV:  17    -0.712913367021E+03    0.55932E-04   -0.55512E-03 17288   0.352E-01    0.135E+00
DAV:  18    -0.712913427082E+03   -0.60061E-04   -0.25275E-03 16288   0.213E-01    0.139E+00
DAV:  19    -0.712913337235E+03    0.89847E-04   -0.16275E-03 16008   0.139E-01    0.137E+00
DAV:  20    -0.712912922018E+03    0.41522E-03   -0.14409E-03 15920   0.177E-01    0.844E-01
DAV:  21    -0.712911658915E+03    0.12631E-02   -0.13116E-03 16016   0.180E-01    0.230E-01
DAV:  22    -0.712911833091E+03   -0.17418E-03   -0.13927E-03 16560   0.205E-01    0.362E-01
DAV:  23    -0.712911874284E+03   -0.41193E-04   -0.53123E-04 15744   0.913E-02    0.429E-01
DAV:  24    -0.712911912614E+03   -0.38330E-04   -0.21001E-04 11352   0.576E-02    0.509E-01
DAV:  25    -0.712911925958E+03   -0.13344E-04   -0.10918E-04  9480   0.478E-02
   1 F= -.71291193E+03 E0= -.71291193E+03  d E =-.183692E-24  mag=    11.9996

VASP's OUTCAR for state F1-7, positions and forces, with the atoms in the order O O O O Al Al Al Al Cr Cr Cr Cr Ga Ga Ga Ga Br Br Br Br Br Br Br Br Br Br Br Br Br Br Br Br Br Br Br Br Br Br Br Br Br Br Br Br Br Br Br Br Ag Ag Ag Ag:
 POSITION                                       TOTAL-FORCE (eV/Angst)
 -----------------------------------------------------------------------------------
      1.86108     12.31987      3.22569         0.008836     -0.011000      0.003287
      9.16132      5.33592      9.27455        -0.009158      0.011217     -0.006573
      5.83366      5.71428      3.18616         0.008606     -0.005400      0.004508
      5.18986     11.93617      9.31480        -0.006617      0.003613     -0.006356
      4.26631     10.77699     10.25946         0.000024     -0.002019      0.001708
      6.75849      6.87113      2.23984         0.000094      0.003556     -0.000595
      4.65203      4.42658      3.13928        -0.000236     -0.004871     -0.001035
      6.36980     13.22539      9.36373        -0.000261      0.005423      0.002815
      8.79800      4.97599      7.39692         0.015246      0.006914      0.011364
      2.22458     12.67495      5.10433        -0.017624     -0.002105     -0.014686
      4.81303     11.57531      7.39158         0.006047      0.009585     -0.000476
      6.21181      6.07654      5.10871        -0.009711     -0.004894     -0.002287
      9.89735     10.97060      3.12653        -0.000987      0.011844     -0.007918
      1.12871      6.68228      9.37041         0.003237     -0.009673      0.005558
      8.20441      4.14189     10.32750         0.013131      0.007780      0.000463
      2.81567     13.51820      2.17441        -0.014064     -0.024923      0.009261
      7.55537      8.02773      4.17554         0.001879     -0.005117      0.002400
      1.69462     15.90085     11.43349        -0.002162     -0.000452     -0.010992
      2.60820     11.70242     11.46218        -0.003344     -0.001339      0.002640
      2.73346     13.00824      7.52609        -0.001709      0.002972      0.001189
      9.32294      1.75714      1.06941         0.002660      0.000399      0.013199
      3.47209      9.62131      8.32202        -0.001470      0.004154     -0.000877
      8.28831      4.63952      4.97552         0.003271     -0.004016      0.000522
      8.41633      5.94426      1.03796         0.003040      0.001058     -0.003344
      9.74891      8.52244     10.63505         0.000983      0.009055     -0.002689
      0.90170      7.09139      7.00654         0.006695     -0.003229     -0.000137
      4.21970      7.50189      5.36393         0.004196     -0.001632      0.001590
      1.27834      9.13192      1.86005        -0.000932     -0.007949      0.002841
      8.43795     12.53911     10.04405         0.002971      0.001677     -0.005473
      6.80737     10.15396      7.13360        -0.004142      0.002825     -0.001604
     10.12646     10.55514      5.48944        -0.006107      0.004132      0.000635
      2.58457      5.11401      2.45812        -0.002903     -0.001531      0.005174
      3.55899     14.64977      4.18913         0.001877     -0.007107      0.004543
      5.64893      9.33265     11.39815        -0.001957     -0.000226     -0.009254
      6.54167      5.15252     11.49358         0.003111     -0.012594      0.000786
      6.70688      6.40448      7.51485        -0.001689      0.005003     -0.002556
      5.37717      8.31569      1.10001         0.001631      0.000019      0.009533
      7.45827      3.00715      8.31491        -0.001105      0.006758     -0.004466
      4.31926     11.25196      4.98422         0.001875     -0.005022      0.002017
      4.47818     12.50637      1.00831        -0.003527      0.015151     -0.000742
      5.75877     15.07204     10.58836         0.000286      0.002043     -0.000802
      6.21035     13.68288      7.04288         0.004562     -0.003545     -0.001134
      9.50243     14.08219      5.38208         0.003676     -0.002541      0.003660
      5.26130      2.57767      1.91761        -0.000069     -0.001027     -0.000216
      3.20062      5.92747     10.03968        -0.001025      0.001889     -0.005100
      1.51678      3.56363      7.12383        -0.002942      0.002587     -0.004947
      4.80986      3.97264      5.46110        -0.004146      0.004636      0.000435
      7.82306     11.72263      2.46114         0.000913     -0.000360      0.003417
      3.33941      7.84272      2.92521        -0.006083      0.003232     -0.000661
      7.68516      9.81035      9.57283         0.005584     -0.004769      0.000475
      7.34017      1.26514      2.94862        -0.001683      0.001701     -0.002802
      3.68069     16.38541      9.55734         0.001220     -0.001880      0.003701
 -----------------------------------------------------------------------------------
    total drift:                               -0.000005     -0.004147      0.000953
